# Searches of neighbouring compositions: Ca2GaBr3O10

DFT here is VASP in r²SCAN+rVV10. “The potential” is a learned interatomic potential.

Ca2Br4O, as DFT relaxed it:
Pnma; a 8.511, b 7.837, c 11.486, α 90.0, β 90.0, γ 90.0
Ca 4b 0.500 0.000 0.000
Ca 4c 0.286 0.750 0.247
Br 4c 0.175 0.750 0.967
Br 4c 0.749 0.250 0.498
Br 8d 0.537 0.003 0.251
O 4c 0.639 0.250 0.948
Ca has 9 or 12 neighbours at 2.33–3.92 Å; Br has 3 or 4 neighbours at 1.86–3.41 Å (uncounted ones from 3.38); O has 4 neighbours at 1.86–2.36 Å. Ca's counts include Ca–Ca contacts, which aren't bonds.

The relaxation of Ca2Br4O on the coarser k-mesh, printed by the script:
step   energy/eV  volume/Å³  force/(eV/Å)  pressure/GPa  cycles
   1  -380.74959    766.724        0.1889         0.056      11
   2  -380.72836    751.491        0.1913         0.552      12
   3  -380.76121    766.141        0.0105         0.008      14

VASP's OSZICAR for Ca2Br4O, on the final 3×3×2 k-mesh:
       N       E                     dE             d eps       ncg     rms          rms(c)
DAV:   1    -0.380877292499E+03   -0.38088E+03   -0.63206E+00  3264   0.110E+01    0.344E+00
DAV:   2    -0.380788332281E+03    0.88960E-01   -0.66422E-01  3512   0.616E+00    0.119E+00
DAV:   3    -0.380771440275E+03    0.16892E-01   -0.17768E-01  3864   0.163E+00    0.130E+00
DAV:   4    -0.380774389440E+03   -0.29492E-02   -0.29353E-02  3752   0.131E+00    0.569E-01
DAV:   5    -0.380771480905E+03    0.29085E-02   -0.14928E-02  3408   0.475E-01    0.393E-01
DAV:   6    -0.380768467170E+03    0.30137E-02   -0.14017E-02  4160   0.645E-01    0.755E-02
DAV:   7    -0.380768741091E+03   -0.27392E-03   -0.28925E-03  3384   0.177E-01    0.936E-02
DAV:   8    -0.380768745535E+03   -0.44431E-05   -0.15069E-04  3432   0.664E-02    0.495E-02
DAV:   9    -0.380768753364E+03   -0.78290E-05   -0.18260E-04  3648   0.746E-02    0.416E-02
DAV:  10    -0.380768733420E+03    0.19944E-04   -0.32201E-05  2456   0.355E-02    0.196E-02
DAV:  11    -0.380768727995E+03    0.54246E-05   -0.27163E-05  2352   0.223E-02
   1 F= -.38076873E+03 E0= -.38076873E+03  d E =-.993560E-13

CaGaBrO6, as DFT relaxed it:
P1; a 5.157, b 5.739, c 20.628, α 82.0, β 88.1, γ 90.0
Ca 0.101 0.530 0.149
Ca 0.809 0.665 0.878
Ca 0.543 0.028 0.152
Ca 0.251 0.163 0.881
Ga 0.675 0.846 0.015
Ga 0.170 0.091 0.024
Ga 0.675 0.346 0.015
Ga 0.181 0.600 0.006
Br 0.306 0.700 0.812
Br 0.047 0.994 0.218
Br 0.771 0.196 0.813
Br 0.581 0.498 0.216
O 0.534 0.422 0.474
O 0.431 0.183 0.667
O 0.932 0.506 0.363
O 0.023 0.273 0.553
O 0.403 0.727 0.586
O 0.070 0.408 0.327
O 0.287 0.290 0.700
O 0.424 0.306 0.439
O 0.500 0.119 0.968
O 0.019 0.370 0.959
O 0.333 0.814 0.071
O 0.828 0.071 0.066
O 0.030 0.814 0.475
O 0.936 0.863 0.666
O 0.424 0.836 0.364
O 0.522 0.885 0.553
O 0.899 0.395 0.585
O 0.548 0.980 0.327
O 0.807 0.716 0.700
O 0.920 0.963 0.439
O 0.523 0.622 0.964
O 0.019 0.878 0.959
O 0.332 0.322 0.071
O 0.851 0.573 0.061
Ca has 3 O at 2.24–2.48 Å; Ga has 6 O at 1.94–2.11 Å; O–O contacts of 1.21 Å.

The relaxation of CaGaBrO6 on the coarser k-mesh, printed by the script:
step   energy/eV  volume/Å³  force/(eV/Å)  pressure/GPa  cycles
   1  -330.59379    625.938        0.2156         0.368      29
   2   -330.6014    616.193        0.2254         0.635      17
   3  -330.63014    611.083        0.0948         0.272      18
   4  -330.63926    606.886        0.0278         -0.04      17
   5  -330.64121    604.316        0.0152        -0.083      12

VASP's OSZICAR for CaGaBrO6, on the final 5×4×1 k-mesh:
       N       E                     dE             d eps       ncg     rms          rms(c)
DAV:   1     0.411092548067E+04    0.41109E+04   -0.13178E+05  7744   0.182E+03
DAV:   2     0.383184366966E+03   -0.37277E+04   -0.35695E+04  9616   0.771E+02
DAV:   3    -0.356821365005E+03   -0.74001E+03   -0.71037E+03 12176   0.333E+02
DAV:   4    -0.426926411801E+03   -0.70105E+02   -0.65223E+02 13120   0.126E+02
DAV:   5    -0.431602011141E+03   -0.46756E+01   -0.45276E+01 12984   0.277E+01
DAV:   6    -0.432016023062E+03   -0.41401E+00   -0.40799E+00 14072   0.726E+00    0.335E+01
DAV:   7    -0.335938285702E+03    0.96078E+02   -0.22545E+01 12240   0.344E+01    0.236E+01
DAV:   8    -0.330861604392E+03    0.50767E+01   -0.25687E+01 14160   0.234E+01    0.172E+01
DAV:   9    -0.330959105701E+03   -0.97501E-01   -0.37224E+00 12424   0.865E+00    0.140E+01
DAV:  10    -0.330827193716E+03    0.13191E+00   -0.17169E+00 12288   0.923E+00    0.575E+00
DAV:  11    -0.330792386329E+03    0.34807E-01   -0.62011E-01 12112   0.428E+00    0.230E+00
DAV:  12    -0.330745030951E+03    0.47355E-01   -0.25804E-01 12800   0.286E+00    0.150E+00
DAV:  13    -0.330726179122E+03    0.18852E-01   -0.58083E-02 12672   0.111E+00    0.128E+00
DAV:  14    -0.330708647843E+03    0.17531E-01   -0.11969E-02 14488   0.631E-01    0.122E+00
DAV:  15    -0.330694541476E+03    0.14106E-01   -0.52933E-03 13336   0.364E-01    0.100E+00
DAV:  16    -0.330669059180E+03    0.25482E-01   -0.16199E-02 13056   0.801E-01    0.387E-01
DAV:  17    -0.330652883688E+03    0.16175E-01   -0.13084E-02 12704   0.662E-01    0.222E-01
DAV:  18    -0.330646553150E+03    0.63305E-02   -0.77130E-03 12136   0.493E-01    0.260E-01
DAV:  19    -0.330645475911E+03    0.10772E-02   -0.40866E-03 13080   0.300E-01    0.122E-01
DAV:  20    -0.330644225870E+03    0.12500E-02   -0.82999E-04 12096   0.218E-01    0.783E-02
DAV:  21    -0.330643780497E+03    0.44537E-03   -0.11778E-03 11368   0.186E-01    0.528E-02
DAV:  22    -0.330643781593E+03   -0.10957E-05   -0.63937E-04 11144   0.114E-01    0.369E-02
DAV:  23    -0.330643748693E+03    0.32901E-04   -0.82158E-05 10152   0.413E-02    0.281E-02
DAV:  24    -0.330643717590E+03    0.31102E-04   -0.38907E-05  8408   0.375E-02    0.136E-02
DAV:  25    -0.330643699944E+03    0.17646E-04   -0.31372E-05  7880   0.320E-02    0.117E-02
DAV:  26    -0.330643706156E+03   -0.62121E-05   -0.21975E-05  7424   0.330E-02
   1 F= -.33064371E+03 E0= -.33064371E+03  d E =-.101948E-24  mag=    16.0000

CaBr2O4, as DFT relaxed it:
P1; a 8.400, b 8.428, c 11.920, α 84.7, β 69.4, γ 60.1
Ca 0.001 0.282 0.499
Ca 0.501 0.782 0.499
Ca 0.501 0.282 0.499
Ca 0.001 0.782 0.499
Br 0.750 0.927 0.358
Br 0.754 0.137 0.640
Br 0.748 0.427 0.358
Br 0.753 0.637 0.640
Br 0.250 0.927 0.358
Br 0.254 0.137 0.640
Br 0.249 0.427 0.358
Br 0.253 0.637 0.640
O 0.258 0.857 0.879
O 0.919 0.648 0.084
O 0.083 0.917 0.913
O 0.745 0.707 0.119
O 0.790 0.356 0.878
O 0.132 0.148 0.085
O 0.212 0.208 0.119
O 0.371 0.416 0.912
O 0.757 0.858 0.879
O 0.420 0.646 0.085
O 0.583 0.916 0.913
O 0.245 0.706 0.119
O 0.289 0.357 0.878
O 0.630 0.150 0.085
O 0.714 0.206 0.119
O 0.871 0.417 0.912
O–O contacts of 1.21 Å.

The relaxation of CaBr2O4 on the coarser k-mesh, printed by the script:
step   energy/eV  volume/Å³  force/(eV/Å)  pressure/GPa  cycles
   1  -271.80187    703.824        0.1267         0.025      21
   2  -271.81376     689.81         0.149         0.184      14
   3  -271.82858    682.484        0.0597         0.071      14
   4  -271.83496    679.017        0.0687         -0.08      14
   5  -271.83689    678.641        0.0727        -0.077      12
   6  -271.83801    681.376        0.0372        -0.074      13

VASP's OSZICAR for CaBr2O4, on the final 4×4×2 k-mesh:
       N       E                     dE             d eps       ncg     rms          rms(c)
DAV:   1     0.258604782713E+04    0.25860E+04   -0.86789E+04 10400   0.152E+03
DAV:   2     0.137688732535E+03   -0.24484E+04   -0.23539E+04 15512   0.599E+02
DAV:   3    -0.302133446008E+03   -0.43982E+03   -0.42183E+03 17504   0.262E+02
DAV:   4    -0.337156132989E+03   -0.35023E+02   -0.30395E+02 17624   0.968E+01
DAV:   5    -0.339823172850E+03   -0.26670E+01   -0.26293E+01 16976   0.190E+01
DAV:   6    -0.340137673069E+03   -0.31450E+00   -0.31214E+00 18000   0.721E+00    0.284E+01
DAV:   7    -0.273780456538E+03    0.66357E+02   -0.15438E+01 15024   0.238E+01    0.203E+01
DAV:   8    -0.271479480981E+03    0.23010E+01   -0.12783E+01 15952   0.157E+01    0.140E+01
DAV:   9    -0.271402734579E+03    0.76746E-01   -0.22641E+00 16968   0.697E+00    0.111E+01
DAV:  10    -0.271864341368E+03   -0.46161E+00   -0.81354E-01 15568   0.511E+00    0.373E+00
DAV:  11    -0.271895270458E+03   -0.30929E-01   -0.14671E-01 16256   0.179E+00    0.106E+00
DAV:  12    -0.271868764113E+03    0.26506E-01   -0.70378E-02 16840   0.150E+00    0.421E-01
DAV:  13    -0.271864361711E+03    0.44024E-02   -0.99185E-03 16464   0.503E-01    0.267E-01
DAV:  14    -0.271849748564E+03    0.14613E-01   -0.16771E-02 15240   0.536E-01    0.198E-01
DAV:  15    -0.271844194320E+03    0.55542E-02   -0.97709E-03 16432   0.318E-01    0.181E-01
DAV:  16    -0.271842050242E+03    0.21441E-02   -0.57174E-03 15416   0.319E-01    0.101E-01
DAV:  17    -0.271841994304E+03    0.55938E-04   -0.14492E-03 16264   0.150E-01    0.702E-02
DAV:  18    -0.271842105925E+03   -0.11162E-03   -0.22451E-04 16448   0.967E-02    0.325E-02
DAV:  19    -0.271842166796E+03   -0.60871E-04   -0.86128E-05 14160   0.390E-02    0.211E-02
DAV:  20    -0.271842192578E+03   -0.25782E-04   -0.30218E-05 10344   0.291E-02    0.904E-03
DAV:  21    -0.271842199219E+03   -0.66407E-05   -0.11056E-05  7856   0.190E-02
   1 F= -.27184220E+03 E0= -.27184220E+03  d E =-.714226E-28  mag=    16.0000

CaBr2O3, as DFT relaxed it:
P212121; a 6.288, b 8.026, c 8.526, α 90.0, β 90.0, γ 90.0
Ca 4a 0.996 0.806 0.838
Br 4a 0.855 0.918 0.449
Br 4a 0.795 0.493 0.359
O 4a 0.142 0.600 0.667
O 4a 0.169 0.626 0.022
O 4a 0.281 0.671 0.387
Ca has 5 O at 2.36–2.51 Å; Br has 0 or 3 O at 1.64–1.70 Å.

The relaxation of CaBr2O3 on the coarser k-mesh, printed by the script:
step   energy/eV  volume/Å³  force/(eV/Å)  pressure/GPa  cycles
   1  -248.32855    433.203        0.7853          1.19      10
   2  -248.32242    424.593        0.7835         1.734      10
   3  -248.38817    431.093        0.0509         0.014      14
   4  -248.37827    429.416        0.1158        -0.031      10
   5  -248.39054    430.298        0.0129         0.016      11

VASP's OSZICAR for CaBr2O3, on the final 4×3×3 k-mesh:
       N       E                     dE             d eps       ncg     rms          rms(c)
DAV:   1    -0.248402650907E+03   -0.24840E+03   -0.35307E+00  3760   0.142E+01    0.155E+00
DAV:   2    -0.248395140653E+03    0.75103E-02   -0.43451E-01  4480   0.457E+00    0.112E+00
DAV:   3    -0.248391410762E+03    0.37299E-02   -0.56599E-02  4600   0.120E+00    0.936E-01
DAV:   4    -0.248392494596E+03   -0.10838E-02   -0.92004E-03  4632   0.659E-01    0.464E-01
DAV:   5    -0.248391879116E+03    0.61548E-03   -0.42637E-03  4032   0.363E-01    0.931E-02
DAV:   6    -0.248391864188E+03    0.14928E-04   -0.20045E-03  4664   0.235E-01    0.378E-02
DAV:   7    -0.248391889741E+03   -0.25553E-04   -0.15258E-04  4368   0.646E-02    0.254E-02
DAV:   8    -0.248391896145E+03   -0.64035E-05   -0.16306E-05  2640   0.336E-02
   1 F= -.24839190E+03 E0= -.24839190E+03  d E =-.735910E-31

CaBr2O, as DFT relaxed it:
Cm; a 6.729, b 3.972, c 7.591, α 90.0, β 112.2, γ 90.0
Ca 2a 0.272 0.000 0.612
Br 2a 0.045 0.000 0.876
Br 2a 0.877 0.500 0.264
O 2a 0.073 0.500 0.519
Ca has 13 neighbours at 2.35–3.97 Å (uncounted ones from 3.56); Br has 3 or 4 neighbours at 1.89–3.56 Å (uncounted ones from 2.95, among them Br); O has 4 neighbours at 1.89–2.39 Å.

The relaxation of CaBr2O on the coarser k-mesh, printed by the script:
step  energy/eV  volume/Å³  force/(eV/Å)  pressure/GPa  cycles
   1  -50.49626     97.248        0.1379        -0.587       9
   2  -50.50552     95.312        0.1361        -0.098      11
   3  -50.50971     93.351        0.0436         0.046      11
   4   -50.5107     93.716        0.0297         0.049      11
   5  -50.51095      93.95        0.0066        -0.026      11

VASP's OSZICAR for CaBr2O, on the final 7×7×4 k-mesh:
       N       E                     dE             d eps       ncg     rms          rms(c)
DAV:   1    -0.505605349235E+02   -0.50561E+02   -0.96174E-01  7508   0.132E+01    0.147E+00
DAV:   2    -0.505133688826E+02    0.47166E-01   -0.14769E-01  8224   0.575E+00    0.442E-01
DAV:   3    -0.505117579661E+02    0.16109E-02   -0.21263E-02  8440   0.147E+00    0.387E-01
DAV:   4    -0.505113331096E+02    0.42486E-03   -0.30598E-03  9560   0.475E-01    0.283E-01
DAV:   5    -0.505114210076E+02   -0.87898E-04   -0.97849E-04  8784   0.469E-01    0.941E-02
DAV:   6    -0.505112666148E+02    0.15439E-03   -0.41101E-04  8648   0.300E-01    0.160E-02
DAV:   7    -0.505112734090E+02   -0.67942E-05   -0.10940E-04  6860   0.702E-02    0.993E-03
DAV:   8    -0.505112738347E+02   -0.42569E-06   -0.46610E-06  7848   0.221E-02
   1 F= -.50511274E+02 E0= -.50511274E+02  d E =-.229359E-26

O, as DFT relaxed it:
C2/m; a 5.628, b 3.272, c 4.215, α 90.0, β 121.6, γ 90.0
O 4i 0.521 0.500 0.156
O–O contacts of 1.21 Å.

The relaxation of O on the coarser k-mesh, printed by the script:
step  energy/eV  volume/Å³  force/(eV/Å)  pressure/GPa  cycles
   1    -11.602     37.096        1.6861          -3.3      19
   2   -11.6032     36.359        1.6812        -3.323      12
   3   -11.6108     32.084        1.4125         -2.62      13
   4  -11.61164     31.813        1.3278         3.004      12
   5  -11.62405     36.474        0.3525        -0.935      14
   6  -11.62739     34.811        0.1658        -0.515      12
   7  -11.62689     31.366        0.0635          0.44      13
   8  -11.63092     33.064        0.2554        -0.515      13
   9  -11.63252     32.194          0.31        -0.506      11
  10  -11.63317      32.34        0.2846         0.635      12
  11  -11.63546     32.888        0.1296        -0.302      12
  12  -11.63578     32.996        0.1049        -0.259      11
  13  -11.63597     33.188        0.0408        -0.013      12
  14  -11.63599     33.132        0.0681        -0.212      12
  15  -11.63602     33.067        0.0033        -0.077      12

VASP's OSZICAR for O, on the final 13×12×9 k-mesh:
       N       E                     dE             d eps       ncg     rms          rms(c)
DAV:   1     0.924235187546E+02    0.92424E+02   -0.59968E+03 53452   0.733E+02
DAV:   2    -0.907791549631E+01   -0.10150E+03   -0.86574E+02 66642   0.289E+02
DAV:   3    -0.157691580353E+02   -0.66912E+01   -0.65895E+01 77135   0.691E+01
DAV:   4    -0.158821616989E+02   -0.11300E+00   -0.11291E+00 70098   0.115E+01
DAV:   5    -0.158847937027E+02   -0.26320E-02   -0.26316E-02 74327   0.192E+00
DAV:   6    -0.158848735420E+02   -0.79839E-04   -0.79832E-04 71868   0.349E-01    0.607E+00
DAV:   7    -0.115517171239E+02    0.43332E+01   -0.76151E-01 62070   0.124E+01    0.411E+00
DAV:   8    -0.116418191329E+02   -0.90102E-01   -0.29687E-01 72993   0.553E+00    0.193E+00
DAV:   9    -0.116138669820E+02    0.27952E-01   -0.87754E-02 82262   0.281E+00    0.983E-01
DAV:  10    -0.116348087841E+02   -0.20942E-01   -0.29323E-02 63256   0.196E+00    0.320E-01
DAV:  11    -0.116356508221E+02   -0.84204E-03   -0.21245E-03 70067   0.524E-01    0.127E-01
DAV:  12    -0.116357506184E+02   -0.99796E-04   -0.32597E-04 62289   0.226E-01    0.687E-02
DAV:  13    -0.116358714025E+02   -0.12078E-03   -0.10593E-04 60684   0.107E-01    0.123E-02
DAV:  14    -0.116358758479E+02   -0.44454E-05   -0.63748E-06 76452   0.201E-02    0.783E-03
DAV:  15    -0.116358775286E+02   -0.16807E-05   -0.58867E-06 61994   0.245E-02    0.395E-03
DAV:  16    -0.116358774535E+02    0.75158E-07   -0.82432E-07 63200   0.829E-03
   1 F= -.11635877E+02 E0= -.11635877E+02  d E =-.857000E-19  mag=     2.0000

The lowest states of the two searches for Ca2GaBr3O9, in the potential:
group  atoms  Å³/atom  meV/atom
P1        60    20.60       0.0
P1        30    20.29       0.6
P1        30    20.25       1.2
P1        30    20.63       1.3
P1        30    20.39       1.5
P1        60    20.70       2.3
P1        15    16.97      34.1
P1        30    16.07      39.3
P1        30    16.78      41.0
P1        30    16.83      41.5
P1        30    17.18      42.0
P1        15    15.58      42.6

The lowest of them:
P1; a 5.372, b 13.991, c 17.709, α 69.0, β 84.0, γ 88.1
Ca 0.281 0.140 0.415
Ca 0.195 0.015 0.609
Ca 0.709 0.834 0.340
Ca 0.183 0.821 0.482
Ca 0.229 0.585 0.451
Ca 0.142 0.567 0.646
Ca 0.652 0.415 0.351
Ca 0.229 0.314 0.515
Ga 0.781 0.975 0.478
Ga 0.703 0.172 0.516
Ga 0.682 0.461 0.536
Ga 0.638 0.686 0.525
Br 0.473 0.984 0.761
Br 0.225 0.918 0.298
Br 0.116 0.090 0.768
Br 0.872 0.866 0.740
Br 0.571 0.782 0.658
Br 0.780 0.104 0.334
Br 0.470 0.490 0.785
Br 0.157 0.367 0.315
Br 0.116 0.594 0.807
Br 0.849 0.381 0.746
Br 0.621 0.266 0.660
Br 0.911 0.637 0.317
O 0.687 0.599 0.977
O 0.751 0.891 0.171
O 0.285 0.446 0.078
O 0.807 0.892 0.940
O 0.174 0.466 0.019
O 0.779 0.340 0.159
O 0.033 0.168 0.523
O 0.565 0.046 0.526
O 0.544 0.258 0.433
O 0.661 0.822 0.964
O 0.464 0.161 0.156
O 0.576 0.631 0.917
O 0.306 0.202 0.188
O 0.730 0.858 0.461
O 0.097 0.182 0.029
O 0.972 0.117 0.082
O 0.492 0.196 0.602
O 0.104 0.977 0.499
O 0.728 0.129 0.928
O 0.716 0.412 0.178
O 0.373 0.963 0.045
O 0.747 0.375 0.969
O 0.253 0.976 0.988
O 0.878 0.859 0.125
O 0.969 0.664 0.533
O 0.495 0.548 0.572
O 0.468 0.720 0.434
O 0.581 0.313 0.982
O 0.487 0.602 0.185
O 0.575 0.149 0.880
O 0.472 0.693 0.165
O 0.506 0.449 0.458
O 0.152 0.698 0.027
O 0.010 0.655 0.086
O 0.398 0.724 0.599
O 0.006 0.444 0.531
Ca has 2 to 5 O at 2.18–2.58 Å; Ga has 3 or 4 O at 1.75–1.97 Å; Br has 0 or 1 O at 1.84–1.87 Å; O–O contacts of 1.20–1.21 Å.

The lowest states of the two searches for Ca2GaBr3O11, in the potential:
group  atoms  Å³/atom  meV/atom
P1        34    22.43       0.0
P1        34    22.59       0.0
P1        34    22.68       0.3
P1        34    22.75       0.3
P1        34    22.85       0.3
P1        34    22.85       0.5
P1        34    15.84      32.6
P1        34    16.07      32.8
P1        34    16.18      33.0
P1        34    15.91      34.0
P1        34    16.05      34.8
P1        34    15.96      35.1

The lowest of them:
P1; a 5.627, b 8.862, c 15.661, α 98.5, β 96.0, γ 95.8
Ca 0.812 0.732 0.841
Ca 0.912 0.117 0.820
Ca 0.367 0.918 0.956
Ca 0.268 0.534 0.977
Ga 0.801 0.736 0.034
Ga 0.379 0.915 0.763
Br 0.175 0.213 0.993
Br 0.006 0.437 0.805
Br 0.732 0.966 0.118
Br 0.742 0.519 0.104
Br 0.449 0.685 0.679
Br 0.438 0.132 0.693
O 0.556 0.450 0.494
O 0.341 0.177 0.248
O 0.856 0.122 0.345
O 0.731 0.744 0.328
O 0.475 0.283 0.235
O 0.518 0.335 0.440
O 0.592 0.635 0.336
O 0.007 0.080 0.394
O 0.554 0.696 0.945
O 0.112 0.910 0.817
O 0.067 0.740 0.980
O 0.626 0.954 0.852
O 0.062 0.468 0.313
O 0.058 0.494 0.391
O 0.928 0.880 0.578
O 0.377 0.869 0.473
O 0.066 0.344 0.561
O 0.249 0.772 0.202
O 0.495 0.984 0.462
O 0.895 0.757 0.531
O 0.217 0.842 0.271
O 0.920 0.246 0.577
Ca has 2 or 4 O at 2.20–2.46 Å; Ga has 2 O at 1.80–1.83 Å; O–O contacts of 1.21 Å; Ga–Br contacts of 2.35–2.36 Å.

The lowest states of the two searches for Ca2GaBr3O14, in the potential:
group  atoms  Å³/atom  meV/atom
P1        40    20.40       0.0
P1        40    20.40       0.3
P1        40    20.43       0.8
P1        40    21.04       2.0
P1        40    21.13       3.1
P1        40    21.45       4.3
P1        40    18.74      24.0
P1        40    18.68      24.4
P1        40    19.21      28.5
P1        40    18.53      31.5
P1        40    19.26      34.0
P1        40    17.95      34.9

The lowest of them:
P1; a 5.277, b 7.050, c 22.124, α 89.1, β 88.9, γ 82.6
Ca 0.978 0.284 0.070
Ca 0.482 0.545 0.875
Ca 0.360 0.573 0.157
Ca 0.033 0.979 0.918
Ga 0.301 0.747 0.024
Ga 0.857 0.808 0.083
Br 0.881 0.430 0.199
Br 0.985 0.921 0.178
Br 0.492 0.133 0.862
Br 0.927 0.386 0.947
Br 0.974 0.702 0.823
Br 0.485 0.201 0.098
O 0.691 0.850 0.385
O 0.418 0.132 0.275
O 0.517 0.499 0.738
O 0.007 0.774 0.627
O 0.010 0.195 0.751
O 0.096 0.387 0.562
O 0.053 0.474 0.421
O 0.359 0.649 0.283
O 0.951 0.320 0.597
O 0.877 0.118 0.717
O 0.452 0.544 0.322
O 0.166 0.594 0.442
O 0.262 0.119 0.315
O 0.842 0.856 0.344
O 0.868 0.704 0.662
O 0.402 0.463 0.694
O 0.017 0.956 0.028
O 0.356 0.746 0.945
O 0.102 0.594 0.071
O 0.547 0.733 0.082
O 0.643 0.706 0.516
O 0.608 0.260 0.478
O 0.160 0.022 0.455
O 0.408 0.031 0.648
O 0.609 0.261 0.424
O 0.513 0.648 0.555
O 0.527 0.076 0.604
O 0.098 0.978 0.506
Ca has 1 or 2 O at 2.15–2.48 Å; Ga has 3 or 4 O at 1.77–1.96 Å; O–O contacts of 1.20–1.21 Å; Ga–Br contacts of 2.40 Å.

The lowest states of the two searches for CaBr2O2, in the potential:
group  atoms  Å³/atom  meV/atom
P1        20    27.61       0.0
P1        20    27.57       0.0
P1        20    27.57       0.0
P1         5    27.51       0.0
Cm        15    27.64       0.0
P-1        5    27.50       0.0
P-1       10    27.47       0.1
P1        40    27.57       0.1
P-1       10    27.49       0.1
C2/m       5    27.47       0.1
P-1        5    27.51       0.1
Cc        20    27.67       0.1

The lowest of them:
P1; a 4.209, b 7.297, c 18.459, α 101.4, β 96.4, γ 90.0
Ca 0.348 0.037 0.235
Ca 0.582 0.288 0.735
Ca 0.848 0.537 0.235
Ca 0.080 0.788 0.735
Br 0.040 0.078 0.649
Br 0.622 0.998 0.822
Br 0.891 0.913 0.322
Br 0.306 0.661 0.148
Br 0.538 0.578 0.649
Br 0.125 0.498 0.822
Br 0.389 0.414 0.322
Br 0.805 0.161 0.148
O 0.686 0.760 0.485
O 0.256 0.263 0.985
O 0.704 0.249 0.485
O 0.692 0.764 0.984
O 0.973 0.308 0.486
O 0.960 0.824 0.985
O 0.413 0.810 0.485
O 0.986 0.319 0.985
O–O contacts of 1.21 Å.

The lowest states of the two searches for CaBr2O3, in the potential:
group    atoms  Å³/atom  meV/atom
P212121     24    18.05       0.0
P212121     24    18.05       0.0
P1          48    25.92       0.0
P1          24    25.92       0.0
P1          24    26.06       0.3
P1          48    26.15       0.5
P1          48    26.04       0.6
P1          48    26.33       1.1
P1          48    26.09       1.3
P1          48    26.25       1.4
P1          24    26.61       1.7
P1          24    26.49       1.7

The lowest of them:
P212121; a 6.323, b 8.036, c 8.526, α 90.0, β 90.0, γ 90.0
Ca 4a 0.998 0.806 0.838
Br 4a 0.852 0.920 0.449
Br 4a 0.791 0.491 0.359
O 4a 0.143 0.600 0.666
O 4a 0.173 0.625 0.020
O 4a 0.282 0.670 0.388
Ca has 5 O at 2.37–2.52 Å; Br has 0 or 3 O at 1.63–1.68 Å.

The lowest states of the two searches for CaBr2O4, in the potential:
group  atoms  Å³/atom  meV/atom
P21/c     28    25.14       0.0
P-1       14    25.13       0.0
P1        28    24.99       0.1
P1        14    25.00       0.1
P-1       21    25.00       0.2
P1        21    25.00       0.2
P21/c     14    25.21       0.2
P1        28    25.10       0.3
P1        56    25.21       0.3
P1        28    25.05       0.3
P1        28    25.32       0.4
C2/m       7    24.96       0.5

The lowest of them:
P1; a 8.404, b 8.404, c 12.318, α 105.6, β 94.2, γ 119.9
Ca 0.283 0.001 0.501
Ca 0.283 0.501 0.501
Ca 0.783 0.501 0.501
Ca 0.783 0.001 0.501
Br 0.671 0.749 0.637
Br 0.895 0.754 0.365
Br 0.171 0.749 0.637
Br 0.394 0.753 0.365
Br 0.171 0.249 0.637
Br 0.395 0.254 0.365
Br 0.671 0.248 0.637
Br 0.895 0.253 0.365
O 0.131 0.273 0.125
O 0.553 0.904 0.915
O 0.015 0.099 0.087
O 0.436 0.730 0.878
O 0.136 0.778 0.125
O 0.294 0.145 0.914
O 0.431 0.224 0.877
O 0.773 0.358 0.088
O 0.632 0.772 0.125
O 0.052 0.405 0.915
O 0.514 0.598 0.088
O 0.935 0.231 0.878
O 0.635 0.278 0.125
O 0.795 0.644 0.915
O 0.932 0.727 0.878
O 0.274 0.856 0.088
O–O contacts of 1.21 Å.

The lowest states of the two searches for Ca2Br4O, in the potential:
group  atoms  Å³/atom  meV/atom
Pnma      28    27.38       0.0
Pnma      28    27.38       0.0
P-1       14    28.63       0.1
C2        14    27.40       0.9
P-1       14    29.14       1.7
P-1       14    28.43       2.1
P-1       28    28.61       2.7
C2/m      14    28.93       3.5
C2/m      14    28.94       3.5
P-1       14    28.91       3.5
P1        28    29.14       4.2
P1        28    28.43       4.3

The lowest of them:
Pnma; a 8.531, b 7.816, c 11.499, α 90.0, β 90.0, γ 90.0
Ca 4b 0.000 0.000 0.500
Ca 4c 0.791 0.750 0.750
Br 4c 0.674 0.750 0.467
Br 4c 0.250 0.250 0.997
Br 8d 0.040 0.002 0.750
O 4c 0.142 0.250 0.448
Ca has 9 or 12 neighbours at 2.35–3.91 Å; Br has 3 or 4 neighbours at 1.85–3.42 Å (uncounted ones from 3.39); O has 4 neighbours at 1.85–2.37 Å. Ca's counts include Ca–Ca contacts, which aren't bonds.

The lowest states of the two searches for Ca3Br4O3, in the potential:
group  atoms  Å³/atom  meV/atom
P1        30    23.54       0.0
P1        30    23.59       2.9
P1        30    23.25       3.8
P1        20    23.69       4.2
P1        20    23.47       4.6
P1        20    23.48       7.0
P1        20    23.83      22.5
P1        20    22.38      22.6
P1        20    23.75      23.3
P21       20    22.22      23.9
P1        20    22.36      25.4
P1        20    22.67      25.9

The lowest of them:
P1; a 7.422, b 10.252, c 10.255, α 107.1, β 95.9, γ 105.1
Ca 0.245 0.504 0.207
Ca 0.861 0.697 0.247
Ca 0.004 0.145 0.154
Ca 0.228 0.839 0.539
Ca 0.859 0.016 0.570
Ca 0.029 0.465 0.497
Ca 0.247 0.171 0.876
Ca 0.867 0.370 0.895
Ca 0.012 0.817 0.853
Br 0.424 0.402 0.452
Br 0.120 0.659 0.043
Br 0.558 0.112 0.720
Br 0.757 0.849 0.052
Br 0.305 0.701 0.728
Br 0.210 0.014 0.338
Br 0.560 0.445 0.051
Br 0.769 0.170 0.370
Br 0.434 0.085 0.134
Br 0.118 0.306 0.694
Br 0.549 0.773 0.389
Br 0.769 0.518 0.699
O 0.939 0.331 0.097
O 0.094 0.303 0.020
O 0.195 0.352 0.332
O 0.097 0.629 0.362
O 0.025 0.918 0.411
O 0.940 0.641 0.442
O 0.091 0.956 0.707
O 0.940 0.997 0.783
O 0.203 0.037 0.018
Ca has 9 to 12 neighbours at 2.26–3.99 Å (uncounted ones from 3.38); Br has 3 or 4 neighbours at 1.83–3.41 Å (uncounted ones from 2.95, among them Br); O has 3 or 4 neighbours at 1.83–2.47 Å (uncounted ones from 1.51, among them O).

The lowest states of the two searches for CaGaBrO3, in the potential:
group  atoms  Å³/atom  meV/atom
P-1       24    17.18       0.0
P-1       24    17.14       0.1
P1        48    17.13       0.3
P1        24    17.05       0.4
P1        24    17.16       0.7
P1        24    17.84       6.0
Pmc21     12    14.89      72.2
P1        24    14.81      76.2
Cc        12    15.59      77.1
Cc        12    14.83      88.5
P-1       24    14.66      90.4
Cc        12    14.12      94.2

The lowest of them:
P-1; a 5.124, b 5.742, c 14.388, α 78.5, β 83.9, γ 90.0
Ca 2i 0.945 0.349 0.300
Ca 2i 0.502 0.848 0.305
Ga 1g 0.000 0.500 0.500
Ga 1b 0.000 0.000 0.500
Ga 2i 0.499 0.743 0.514
Br 2i 0.021 0.897 0.206
Br 2i 0.487 0.396 0.203
O 2i 0.689 0.544 0.419
O 2i 0.061 0.540 0.027
O 2i 0.311 0.963 0.581
O 2i 0.202 0.784 0.433
O 2i 0.818 0.713 0.574
O 2i 0.572 0.939 0.025
Ca has 3 O at 2.24–2.48 Å; Ga has 6 O at 1.92–2.11 Å; O–O contacts of 1.21 Å.

The lowest states of the two searches for CaGaBrO6, in the potential:
group  atoms  Å³/atom  meV/atom
P1        36    17.39       0.0
P1        36    17.38       0.2
P1        36    17.42       5.0
P1        36    17.41       5.3
P1        36    17.47       7.6
P1        18    18.68       9.7
P1        36    18.95       9.8
P1        36    18.40      10.0
P1        18    18.54      10.0
P1        36    18.47      10.0
P1        36    18.97      10.0
P1        36    19.04      10.4

The lowest of them:
P1; a 5.125, b 5.733, c 21.497, α 97.6, β 91.4, γ 90.0
Ca 0.105 0.325 0.858
Ca 0.803 0.453 0.117
Ca 0.547 0.823 0.855
Ca 0.245 0.952 0.115
Ga 0.675 0.138 0.986
Ga 0.170 0.884 0.977
Ga 0.675 0.638 0.986
Ga 0.179 0.392 0.995
Br 0.297 0.483 0.181
Br 0.053 0.794 0.791
Br 0.762 0.984 0.180
Br 0.587 0.292 0.792
O 0.538 0.101 0.525
O 0.425 0.139 0.331
O 0.930 0.144 0.640
O 0.033 0.181 0.443
O 0.409 0.683 0.412
O 0.071 0.278 0.673
O 0.280 0.999 0.301
O 0.424 0.251 0.558
O 0.497 0.910 0.030
O 0.016 0.668 0.040
O 0.334 0.116 0.933
O 0.829 0.864 0.937
O 0.036 0.719 0.525
O 0.928 0.481 0.332
O 0.427 0.793 0.639
O 0.530 0.555 0.443
O 0.907 0.026 0.413
O 0.554 0.684 0.673
O 0.796 0.597 0.300
O 0.922 0.604 0.559
O 0.520 0.412 0.035
O 0.016 0.160 0.040
O 0.334 0.608 0.932
O 0.852 0.366 0.942
Ca has 3 O at 2.24–2.48 Å; Ga has 6 O at 1.92–2.11 Å; O–O contacts of 1.21 Å.

The lowest states of the two searches for Ca2GaBrO4, in the potential:
group  atoms  Å³/atom  meV/atom
P-1       48    15.98       0.0
P-1       32    15.81       1.3
P1        16    15.45       1.5
P-1       32    17.05       2.9
P21       16    15.48       4.5
P-1       48    16.18       7.1
P1        32    16.43       8.3
P1        48    16.21       9.7
P1        48    14.45      10.3
Pm        32    17.05      16.4
P1        16    16.07      17.3
Pm        16    17.04      17.6

The lowest of them:
P-1; a 8.319, b 9.139, c 10.839, α 78.9, β 76.5, γ 75.3
Ca 2i 0.823 0.074 0.786
Ca 2i 0.445 0.867 0.872
Ca 2i 0.968 0.625 0.862
Ca 2i 0.360 0.383 0.805
Ca 2i 0.197 0.136 0.495
Ca 2i 0.305 0.619 0.526
Ga 2i 0.002 0.442 0.635
Ga 2i 0.319 0.560 0.043
Ga 2i 0.352 0.411 0.299
Br 2i 0.177 0.865 0.713
Br 2i 0.172 0.134 0.959
Br 2i 0.513 0.852 0.382
O 2i 0.906 0.189 0.573
O 2i 0.433 0.808 0.091
O 2i 0.282 0.773 0.057
O 2i 0.997 0.228 0.663
O 2i 0.182 0.502 0.965
O 2i 0.151 0.504 0.698
O 2i 0.505 0.583 0.886
O 2i 0.819 0.481 0.784
O 2i 0.250 0.161 0.253
O 2i 0.620 0.804 0.687
O 2i 0.519 0.507 0.635
O 2i 0.847 0.582 0.541
Ca has 4 or 5 O at 2.24–2.64 Å; Ga has 5 O at 1.79–2.10 Å; O–O contacts of 1.51 Å.
